# Phonons of AgCl in DFT: K2Na2Ca10Ag3HgCl28

Calculated with VASP (r²SCAN+rVV10) and phonopy.

## The displacements

| Run | Atom | Displacement (Å) | Energy above the undisplaced cell (meV) | Restoring force over displacement (eV/Å²) | Electronic steps |
| --- | --- | --- | --- | --- | --- |
| 1 | Cl 1 | 0.0160 −0.0107 0.0053 | 0.57 | 2.829 | 10 |
| 2 | Ag 21 | 0.0160 −0.0107 0.0053 | 0.46 | 2.320 | 10 |
| 3 | Cl 1 | −0.0160 0.0107 −0.0053 | 0.57 | 2.829 | 10 |
| 4 | Ag 21 | −0.0160 0.0107 −0.0053 | 0.46 | 2.322 | 10 |

## The run that the report quotes

```
DAV:   4    -0.516615994672E+03    0.19985E-02   -0.33808E-02  6872   0.129E+00    0.304E-01
DAV:   5    -0.516615289780E+03    0.70489E-03   -0.58346E-03  7720   0.469E-01    0.793E-02
DAV:   6    -0.516615274826E+03    0.14954E-04   -0.54282E-04  8304   0.915E-02    0.388E-02
DAV:   7    -0.516615317757E+03   -0.42931E-04   -0.13865E-04  6576   0.430E-02    0.195E-02
DAV:   8    -0.516615309592E+03    0.81647E-05   -0.19207E-05  6400   0.284E-02    0.102E-02
DAV:   9    -0.516615313584E+03   -0.39921E-05   -0.17793E-06  3112   0.474E-03    0.393E-03
DAV:  10    -0.516615314241E+03   -0.65650E-06   -0.72319E-07  2728   0.439E-03
   1 F= -.51661531E+03 E0= -.51661531E+03  d E =-.276289E-33
```

```
  FREE ENERGIE OF THE ION-ELECTRON SYSTEM (eV)
  ---------------------------------------------------
  free  energy   TOTEN  =      -516.61531424 eV

  energy  without entropy=     -516.61531424  energy(sigma->0) =     -516.61531424
 POSITION                                       TOTAL-FORCE (eV/Angst)
 -----------------------------------------------------------------------------------
      8.23859     -5.49239      2.74620         0.045568     -0.029920      0.015144
      0.00000     -8.25463      2.75154         0.000725      0.000106      0.003551
     -0.00000     -5.50308      5.50308        -0.000825     -0.000007      0.005170
      0.00000     -2.75154      8.25463         0.001127     -0.004814      0.000378
      2.75154     -5.50308      2.75154         0.000815     -0.000177     -0.000238
     -5.50308     -5.50308      0.00000        -0.006078      0.000007     -0.007442
     -5.50308     -2.75154      2.75154        -0.000590     -0.000040     -0.000220
     -5.50308     -0.00000      5.50308         0.000709     -0.000142     -0.000232
     -2.75154     -2.75154     -0.00000         0.001146     -0.004886      0.000382
     -2.75154     -0.00000      2.75154        -0.000807     -0.000021      0.005234
     -2.75154     -5.50308      2.75154         0.000480     -0.000167      0.000634
     -2.75154     -2.75154      5.50308         0.001217      0.003887     -0.005457
      0.00000     -5.50308     -0.00000         0.001514     -0.001769      0.000501
      0.00000     -2.75154      2.75154         0.001201      0.003871     -0.005430
     -0.00000      0.00000      5.50308         0.000452     -0.000126      0.000646
      2.75154     -2.75154      5.50308        -0.000588     -0.000060     -0.000199
      2.75154     -0.00000      8.25463        -0.006182     -0.000042     -0.007642
     -2.75154     -8.25463     -0.00000        -0.007937      0.009038     -0.000099
     -2.75154      2.75154      5.50308         0.000747      0.000152      0.003548
      0.00000      2.75154      8.25463        -0.007755      0.008723     -0.000148
     -5.50308     -2.75154      0.00000         0.000010      0.000687      0.000350
     -5.50308      0.00000      2.75154         0.001142      0.000072      0.000234
      2.75154     -2.75154      8.25463         0.000099      0.000708      0.000196
      5.50308     -5.50308      2.75154        -0.017361     -0.000477      0.000365
      5.50308     -2.75154      5.50308         0.000188     -0.000707     -0.001421
     -2.75154     -2.75154      2.75154        -0.000726      0.000497      0.000693
     -2.75154      0.00000      5.50308        -0.000180     -0.000951     -0.000691
      0.00000     -2.75154     -0.00000         0.000425      0.010885      0.000087
      0.00000     -0.00000      2.75154         0.000528     -0.000445     -0.005567
     -8.25463     -2.75154      2.75154         0.000251     -0.000646     -0.001331
     -0.00000     -2.75154      5.50308        -0.000716      0.000392      0.000749
      0.00000     -0.00000      8.25463         0.000935     -0.000974     -0.000095
      2.75154     -2.75154      2.75154         0.002131     -0.000744      0.001127
      2.75154     -0.00000      5.50308         0.000117      0.000035      0.002019
     -5.50308     -2.75154      5.50308         0.002160     -0.000900      0.001216
     -2.75154     -5.50308      5.50308         0.000553     -0.000361     -0.005585
     -0.00000     -8.25463     -0.00000         0.000632      0.011436      0.000052
      0.00000     -5.50308      2.75154        -0.000203     -0.000866     -0.000788
     -8.25463      0.00000      5.50308        -0.015797     -0.000278      0.000337
     -2.75154     -5.50308     -0.00000         0.000871     -0.000977     -0.000028
 -----------------------------------------------------------------------------------
    total drift:                               -0.000273      0.000669      0.000384
```

## Frequencies at the wave vectors that the supercell holds, in THz

(0.100, 0.400, 0.300): 0.82 1.36 2.48 3.91 4.65 5.49

(0.500, 0.000, 0.500): 0.86 0.86 1.47 4.87 4.87 5.91

(0.400, −0.400, 0.200): 1.10 1.62 2.29 4.02 5.18 5.59

(−0.250, −0.500, 0.250): 1.23 1.23 2.38 4.35 5.43 5.43

(0.450, 0.300, 0.350): 1.27 2.01 2.43 2.87 3.95 5.89

Further known sources of error: the phonons' missing dipole–dipole term.
